# Charges and bonding: K4CrIr2O8, polymorph S6

The nominal charges in K4CrIr2O8 are K +1, Cr +4, Ir +4 and O -2.

Charges and bonding of K4CrIr2O8 in polymorph S6
Structure: S6 (P-1), 30 atoms
Spins: collinear, with opposed sublattices, the lowest order found in this cell; U − J: Ir 2.1 eV, as calculated in VASP for this composition, chosen within the range tried to match HSE06's moment
No gap as relaxed, with no U and the relaxation's own spin order: S6 (P-1)
Method: Bader basins of the density in r²SCAN+U with rVV10, by critic2

Bader charges (e) and basin volumes (Å³), as each element's mean (± is the change with lighter settings and to HSE06, and at least 0.01)
K: +0.86 ± 0.01, nominal charge +1, volume 20.2, sites from +0.85 to +0.87
Cr: +2.11 ± 0.05, nominal charge +4, volume 7.6
Ir: +1.15 ± 0.03, nominal charge +4, volume 20.0, sites from +1.13 to +1.18
O: -0.98 ± 0.01, nominal charge -2, volume 16.7, sites from -1.03 to -0.96
Nominal charges are assumed with the formula, for every polymorph alike, and need not be this structure's oxidation states

Hirshfeld charges (e), as each element's mean
K +0.32, Cr +0.70, Ir +0.22, O -0.30

Least density on the line between neighbours (e/Å³), as a mean, with their mean distance and the ELF there
Cr–O: 1.62 at 1.64 Å, ELF 0.35
Ir–O: 0.99 at 1.95 Å, ELF 0.29
Ir–Ir: 0.74 at 2.42 Å, ELF 0.39
K–Ir: 0.12 at 3.13 Å, ELF 0.05
K–O: 0.11 at 2.74 Å, ELF 0.03
K–K: 0.02 at 3.77 Å, ELF 0.00

Range of the smooth density's electrostatic energy at the nuclei, among each element's sites (eV; not core levels: no exchange, correlation or one-centre terms)
K 0.47, Cr 0.00, Ir 0.01, O 0.56

Moments of 0.1 μB or more, in spheres (radii O 0.74 Å, Ir 0.88 Å; the spin outside is missed, so projected moments can be larger)
Ir +0.39, +0.39, -0.39, -0.39; O +0.10, -0.17, +0.10, -0.17, +0.17, -0.11, +0.17, -0.11

Wall time and hardware
r²SCAN+rVV10+U, self-consistent (for the charges), in VASP at 600 eV, 30 atoms of S6 (P-1), 38 k-points, 160 bands: 3803 s on 16 CPU cores (AMD EPYC)
r²SCAN+rVV10+U, ELF of converged orbitals (for the charges), in VASP at 600 eV, 30 atoms of S6 (P-1), 38 k-points, 160 bands: 35 s on 16 CPU cores (AMD EPYC)
r²SCAN+U, self-consistent (for the charges' error bars), in VASP at 500 eV, 30 atoms of S6 (P-1), 2 k-points, 160 bands: 342 s on 16 CPU cores (AMD EPYC)
HSE06, self-consistent from converged r²SCAN+U orbitals (for the charges' error bars), in VASP at 500 eV, 30 atoms of S6 (P-1), 2 k-points, 152 bands: 658 s on 16 CPU cores (AMD EPYC)
Bader basins in critic2, 30 atoms of S6 (P-1), grid 80×128×180: 5.3 s with 16 CPU threads (AMD EPYC)
Hirshfeld charges in critic2, 30 atoms of S6 (P-1), grid 80×128×180: 21.2 s with 16 CPU threads (AMD EPYC)
